# A shear to the peak of the stress for S1: LuGa2W3

Its self-consistent runs, the preliminary ones and those for corrections included. Energies and band edges depend on the cutoff and k-points, and different programs and functionals share no zero
| Program | Functional | Cutoff (eV) | Cell | Å³/atom | k-points | Energy (eV) | Pressure (GPa) | Largest force (eV/Å) |
| --- | --- | --- | --- | --- | --- | --- | --- | --- |
| Our DFT code | r2scan+rvv10 | 500 | Lu4W12Ga8 | 17.083 | 33 | −214016.55146 | 0.005 | 0.0023 |
| Our DFT code | r2scan+rvv10 | 500 | Lu4W12Ga8 | 17.083 | 72 | −214016.53933 | −0.001 | 0.0530 |
| Our DFT code | r2scan+rvv10 | 500 | Lu4W12Ga8 | 17.083 | 91 | −214016.51871 | 0.013 | 0.0003 |
| Our DFT code | r2scan+rvv10 | 500 | Lu4W12Ga8 | 17.254 | 91 | −214016.47724 | −1.685 | 0.0005 |
| Our DFT code | r2scan+rvv10 | 500 | Lu4W12Ga8 | 17.254 | 91 | −214016.47691 | −1.666 | 0.0002 |
| Our DFT code | r2scan+rvv10 | 500 | Lu4W12Ga8 | 17.254 | 91 | −214016.48324 | −1.549 | 0.0009 |
| Our DFT code | r2scan+rvv10 | 500 | Lu4W12Ga8 | 17.083 | 91 | −214016.50665 | −0.014 | 0.0009 |
| Our DFT code | r2scan+rvv10 | 500 | Lu4W12Ga8 | 17.083 | 91 | −214016.50723 | 0.023 | 0.0006 |
| Our DFT code | r2scan+rvv10 | 500 | Lu4W12Ga8 | 17.084 | 91 | −214016.51874 | −0.002 | 0.0003 |
| Our DFT code | r2scan+rvv10 | 500 | Lu4W12Ga8 | 17.088 | 91 | −214016.23661 | 0.228 | 0.0019 |
| Our DFT code | r2scan+rvv10 | 500 | Lu4W12Ga8 | 17.112 | 91 | −214016.23772 | −0.002 | 0.0018 |
| Our DFT code | r2scan+rvv10 | 500 | Lu4W12Ga8 | 17.148 | 91 | −214015.36146 | 0.461 | 0.0023 |
| Our DFT code | r2scan+rvv10 | 500 | Lu4W12Ga8 | 17.195 | 91 | −214015.36669 | 0.011 | 0.0044 |
| Our DFT code | r2scan+rvv10 | 500 | Lu4W12Ga8 | 17.279 | 91 | −214014.03865 | 0.472 | 0.0047 |
| Our DFT code | r2scan+rvv10 | 500 | Lu4W12Ga8 | 17.330 | 91 | −214014.04987 | 0.007 | 0.0071 |
| Our DFT code | r2scan+rvv10 | 500 | Lu4W12Ga8 | 17.464 | 91 | −214013.97810 | −0.163 | 0.0081 |
| Our DFT code | r2scan+rvv10 | 500 | Lu4W12Ga8 | 17.414 | 91 | −214014.13047 | 0.388 | 0.0033 |
| Our DFT code | r2scan+rvv10 | 500 | Lu4W12Ga8 | 17.451 | 91 | −214014.13844 | 0.083 | 0.0021 |
| Our DFT code | r2scan+rvv10 | 500 | Lu4W12Ga8 | 17.460 | 91 | −214014.13884 | 0.019 | 0.0031 |
| Our DFT code | r2scan+rvv10 | 500 | Lu4W12Ga8 | 17.464 | 91 | −214014.13876 | −0.025 | 0.0063 |
| Our DFT code | r2scan+rvv10 | 500 | Lu4W12Ga8 | 17.263 | 91 | −214014.75141 | −0.061 | 0.0080 |
| Our DFT code | r2scan+rvv10 | 500 | Lu4W12Ga8 | 17.256 | 91 | −214014.75119 | 0.010 | 0.0091 |
| Our DFT code | r2scan+rvv10 | 500 | Lu4W12Ga8 | 17.397 | 91 | −214013.29756 | 0.333 | 0.0122 |
| Our DFT code | r2scan+rvv10 | 500 | Lu4W12Ga8 | 17.434 | 91 | −214013.30602 | 0.048 | 0.0062 |
| Our DFT code | r2scan+rvv10 | 500 | Lu4W12Ga8 | 17.486 | 91 | −214014.05699 | −0.488 | 0.0032 |
| Our DFT code | r2scan+rvv10 | 500 | Lu4W12Ga8 | 17.398 | 91 | −214014.23915 | 0.275 | 0.0031 |
| Our DFT code | r2scan+rvv10 | 500 | Lu4W12Ga8 | 17.422 | 91 | −214014.25201 | 0.055 | 0.0080 |
| Our DFT code | r2scan+rvv10 | 500 | Lu4W12Ga8 | 17.427 | 91 | −214014.25241 | −0.006 | 0.0093 |
